# Carrier masses: K8MnZn2Co2Cu2PtF24, polymorph S366

The nominal charges in K8MnZn2Co2Cu2PtF24 are K +1, Mn +2, Zn +2, Co +2, Cu +2, Pt +2 and F -1.

Band edges (VASP, r²SCAN+U without spin–orbit coupling; interpolated by BoltzTraP2)
| State | Share that it stands for at 300 K | k-points | Valence top (eV) | Conduction bottom (eV) | Gap (eV) | Fit's miss at held-out points (meV) |
| --- | --- | --- | --- | --- | --- | --- |
| S343 | 1.00 | 78 | 3.108 | 4.693 | 1.585 | 0.8 |

Spins
U − J is 2.1 eV on Mn d, as fixed by matching HSE06's moment in this compound; 2.8 eV on Co d, as fixed by matching HSE06's moment in this compound; 3.3 eV on Cu d, as fixed by matching HSE06's moment in this compound. The moments were started parallel, which needn't be the lowest order, and the cell ended with 13.0 μB. That state is kept at every temperature. That parts the two spins' edges by 760 meV for holes and 467 meV for electrons. Once heat disorders the moments both spins would count alike, which can double a band's effective density of states and add up to (k/e) ln 2 to the size of its Seebeck coefficient.

Effective masses at 300 K and a net doping of 10¹⁷ per cm³, in mₑ (BoltzTraP2; the conductivity mass is the harmonic mean of three perpendicular axes; k and [u v w], a lattice direction within 8°, refer to the cell that was run, which may be oblique and unlike the conventional one, and directions in round brackets are Cartesian in its frame; ± is the largest change with a tenth of the k-points left out)
| State | Carriers | Edge at k | Valleys there, with spin | Band's width (eV) | Conductivity mass | Lightest | Heaviest | Density-of-states mass |
| --- | --- | --- | --- | --- | --- | --- | --- | --- |
| S343 | holes | (0.5, 0.5, 0) | 1 (this point's 2 copies count as 1, since barriers of under 15 meV part them) | 0.14 | 12.3 ± 0.1 | 4.3 along [1 0 0] | over 30 along [1 0 2] | 6.5 |
| S343 | electrons | (0.375, 0, 0.25), in a valley that is flat to 4 meV as far as (0.5, 0, 0) | 1 (this point's 2 copies count as 1, since barriers of under 15 meV part them) | 0.10 | 17.8 ± 0.1 | 13 along (−0.02, 0.00, 1.00) | 22 along [1 0 2] | 7.5 |

The undoped crystal, with the gap for atoms at rest as these bands have it
| State | T (K) | Gap (eV) | N_c (per cm³) | N_v (per cm³) | Carriers of each kind (per cm³) |
| --- | --- | --- | --- | --- | --- |
| S343 | 300 | 1.58 | 5.2×10²⁰ | 4.1×10²⁰ | 2.3×10⁷ |
| S343 | 600 | 1.58 | 1.1×10²¹ | 7.2×10²⁰ | 2.0×10¹⁴ |
| S343 | 900 | 1.58 | 1.6×10²¹ | 9.9×10²⁰ | 4.5×10¹⁶ |

No mobility from the Boltzmann equation
For holes and electrons: Moments that heat has disordered would scatter the carriers and change their bands, which this calculation leaves out.

The open shells' filling is the one in which this run settled, from one start. If another filling lies lower, the gap could differ, and the masses by far more than their error bars.

Wall time and hardware
VASP, r²SCAN+U, the density and the bands at 78 k-points, with their fit; 40 atoms; 3910 s on 60 CPUs (Intel Xeon)
BoltzTraP2, four fits of the bands with their transport sums; 40 atoms; 20 s on 4 CPUs (Intel Xeon @ 2.80GHz)
BoltzTraP2, one fit with the sums for the Hall factor; 40 atoms; 13 s on 16 CPUs (AMD EPYC)

Further known sources of error: the choice of spin order or orbital filling.
